# A pull to the peak of the stress for F1-8: Cs3MgZnNiF9

Its self-consistent runs, the preliminary ones and those for corrections included. Energies and band edges depend on the cutoff and k-points, and different programs and functionals share no zero. A gap that is reported also takes in k-points off these meshes
| Program | Functional | Cutoff (eV) | Cell | Å³/atom | k-points | Energy (eV) | Band edges on its mesh (eV) | Pressure (GPa) | Largest force (eV/Å) |
| --- | --- | --- | --- | --- | --- | --- | --- | --- | --- |
| Our DFT code | r2scan+rvv10 (spin) | 500 | Cs6Mg2Zn2Ni2F18 | 15.869 | 11 | −70898.55021 | 5.1601 8.7783 | −0.026 | 0.0607 |
| Our DFT code | r2scan+rvv10 (spin) | 500 | Cs6Mg2Zn2Ni2F18 | 15.866 | 11 | −70898.55177 | 5.1792 8.8012 | −0.001 | 0.0083 |
| Our DFT code | r2scan+rvv10 (spin) | 500 | Cs6Mg2Zn2Ni2F18 | 15.866 | 31 | −70898.55169 | 5.1792 8.8012 | −0.001 | 0.0083 |
| Our DFT code | r2scan+rvv10 (spin) | 500 | Cs6Mg2Zn2Ni2F18 | 15.935 | 13 | −70898.53752 | 5.1017 8.7151 | −0.302 | 0.0005 |
| Our DFT code | r2scan+rvv10 (spin) | 500 | Cs6Mg2Zn2Ni2F18 | 16.113 | 13 | −70898.52432 | 4.9982 8.6079 | −0.848 | 0.0006 |
| Our DFT code | r2scan+rvv10 (spin) | 500 | Cs6Mg2Zn2Ni2F18 | 16.073 | 13 | −70898.52681 | 5.0211 8.6345 | −0.727 | 0.0004 |
| Our DFT code | r2scan+rvv10 (spin) | 500 | Cs6Mg2Zn2Ni2F18 | 15.934 | 13 | −70898.53032 | 5.1060 8.7012 | −0.293 | 0.0014 |
| Our DFT code | r2scan+rvv10 (spin) | 500 | Cs6Mg2Zn2Ni2F18 | 15.941 | 13 | −70898.53755 | 5.0979 8.7110 | −0.322 | 0.0014 |
| Our DFT code | r2scan+rvv10 (spin) | 500 | Cs6Mg2Zn2Ni2F18 | 16.156 | 13 | −70898.32966 | 4.8633 8.4503 | −1.160 | 0.0009 |
| Our DFT code | r2scan+rvv10 (spin) | 500 | Cs6Mg2Zn2Ni2F18 | 16.183 | 13 | −70898.32998 | 4.8482 8.4350 | −1.237 | 0.0018 |
| Our DFT code | r2scan+rvv10 (spin) | 500 | Cs6Mg2Zn2Ni2F18 | 16.487 | 13 | −70897.69267 | 4.5202 8.0686 | −2.248 | 0.0058 |
| Our DFT code | r2scan+rvv10 (spin) | 500 | Cs6Mg2Zn2Ni2F18 | 16.547 | 13 | −70897.69377 | 4.4849 8.0315 | −2.423 | 0.0104 |
| Our DFT code | r2scan+rvv10 (spin) | 500 | Cs6Mg2Zn2Ni2F18 | 16.894 | 13 | −70896.68588 | 4.1373 7.6439 | −3.345 | 0.0058 |
| Our DFT code | r2scan+rvv10 (spin) | 500 | Cs6Mg2Zn2Ni2F18 | 16.941 | 13 | −70896.68665 | 4.1112 7.6168 | −3.465 | 0.0090 |
| Our DFT code | r2scan+rvv10 (spin) | 500 | Cs6Mg2Zn2Ni2F18 | 17.320 | 13 | −70895.35073 | 3.7493 7.2126 | −4.295 | 0.0059 |
| Our DFT code | r2scan+rvv10 (spin) | 500 | Cs6Mg2Zn2Ni2F18 | 17.370 | 13 | −70895.35171 | 3.7251 7.1880 | −4.400 | 0.0073 |
| Our DFT code | r2scan+rvv10 (spin) | 500 | Cs6Mg2Zn2Ni2F18 | 17.789 | 13 | −70893.73227 | 3.3565 6.7781 | −5.133 | 0.0074 |
| Our DFT code | r2scan+rvv10 (spin) | 500 | Cs6Mg2Zn2Ni2F18 | 18.196 | 13 | −70893.19870 | 3.1738 5.8007 | 0.144 | 0.0064 |
| Our DFT code | r2scan+rvv10 (spin) | 500 | Cs6Mg2Zn2Ni2F18 | 18.841 | 13 | −70893.38036 | 2.9189 5.5491 | −0.798 | 0.0042 |
| Our DFT code | r2scan+rvv10 (spin) | 500 | Cs6Mg2Zn2Ni2F18 | 18.985 | 13 | −70893.39414 | 2.8653 5.4919 | −0.997 | 0.0044 |
| Our DFT code | r2scan+rvv10 (spin) | 500 | Cs6Mg2Zn2Ni2F18 | 18.993 | 13 | −70893.39650 | 2.8615 5.4847 | −1.024 | 0.0081 |
| Our DFT code | r2scan+rvv10 (spin) | 500 | Cs6Mg2Zn2Ni2F18 | 18.972 | 13 | −70893.39729 | 2.8705 5.4924 | −0.995 | 0.0057 |
| Our DFT code | r2scan+rvv10 (spin) | 500 | Cs6Mg2Zn2Ni2F18 | 17.581 | 13 | −70894.57457 | 3.5367 6.9786 | −4.792 | 0.0110 |
| Our DFT code | r2scan+rvv10 (spin) | 500 | Cs6Mg2Zn2Ni2F18 | 17.994 | 13 | −70893.43696 | 3.2830 5.9252 | −0.449 | 0.0056 |
| Our DFT code | r2scan+rvv10 (spin) | 500 | Cs6Mg2Zn2Ni2F18 | 18.521 | 13 | −70893.57316 | 3.0649 5.7052 | −1.127 | 0.0040 |
| Our DFT code | r2scan+rvv10 (spin) | 500 | Cs6Mg2Zn2Ni2F18 | 18.649 | 13 | −70893.58445 | 3.0143 5.6509 | −1.286 | 0.0041 |
| Our DFT code | r2scan+rvv10 (spin) | 500 | Cs6Mg2Zn2Ni2F18 | 18.655 | 13 | −70893.58603 | 3.0128 5.6441 | −1.304 | 0.0110 |
| Our DFT code | r2scan+rvv10 (spin) | 500 | Cs6Mg2Zn2Ni2F18 | 18.638 | 13 | −70893.58639 | 3.0195 5.6513 | −1.281 | 0.0072 |
| Our DFT code | r2scan+rvv10 (spin) | 500 | Cs6Mg2Zn2Ni2F18 | 18.611 | 13 | −70893.58675 | 3.0306 5.6612 | −1.249 | 0.0057 |
| Our DFT code | r2scan+rvv10 (spin) | 500 | Cs6Mg2Zn2Ni2F18 | 18.626 | 13 | −70893.58668 | 3.0241 5.6568 | −1.265 | 0.0038 |
| Our DFT code | r2scan+rvv10 (spin) | 500 | Cs6Mg2Zn2Ni2F18 | 17.685 | 13 | −70894.16106 | 3.4495 6.8823 | −4.976 | 0.0089 |
| Our DFT code | r2scan+rvv10 (spin) | 500 | Cs6Mg2Zn2Ni2F18 | 17.892 | 13 | −70893.57873 | 3.3823 6.0311 | −1.060 | 0.0901 |
| Our DFT code | r2scan+rvv10 (spin) | 500 | Cs6Mg2Zn2Ni2F18 | 17.892 | 13 | −70893.58318 | 3.3464 6.0024 | −0.903 | 0.0054 |
| Our DFT code | r2scan+rvv10 (spin) | 500 | Cs6Mg2Zn2Ni2F18 | 18.341 | 13 | −70893.69124 | 3.1549 5.8057 | −1.371 | 0.0061 |
| Our DFT code | r2scan+rvv10 (spin) | 500 | Cs6Mg2Zn2Ni2F18 | 18.469 | 13 | −70893.70156 | 3.1004 5.7460 | −1.519 | 0.0028 |
| Our DFT code | r2scan+rvv10 (spin) | 500 | Cs6Mg2Zn2Ni2F18 | 18.469 | 13 | −70893.70284 | 3.0999 5.7410 | −1.521 | 0.0091 |
| Our DFT code | r2scan+rvv10 (spin) | 500 | Cs6Mg2Zn2Ni2F18 | 18.454 | 13 | −70893.70320 | 3.1068 5.7483 | −1.502 | 0.0071 |
